# Phonons of Li2TiF6 in DFT: Na2Li2TiSiF12

Calculated with VASP (r²SCAN+rVV10) and phonopy.

## The displacements

| Run | Atom | Displacement (Å) | Energy above the undisplaced cell (meV) | Restoring force over displacement (eV/Å²) | Electronic steps |
| --- | --- | --- | --- | --- | --- |
| 1 | Li 1 | 0.0162 0.0054 0.0104 | 0.85 | 3.662 | 12 |
| 2 | F 17 | 0.0162 0.0054 0.0104 | 1.11 | 5.723 | 12 |
| 3 | F 21 | 0.0200 0.0000 0.0000 | 1.49 | 7.538 | 10 |
| 4 | F 21 | 0.0084 0.0084 0.0161 | 3.05 | 16.000 | 15 |
| 5 | Ti 65 | 0.0162 0.0054 0.0104 | 6.16 | 30.880 | 15 |
| 6 | Li 1 | −0.0162 −0.0054 −0.0104 | 0.36 | 2.373 | 15 |
| 7 | F 17 | −0.0162 −0.0054 −0.0104 | 1.20 | 5.770 | 10 |
| 8 | F 21 | −0.0200 0.0000 0.0000 | 1.53 | 7.530 | 15 |
| 9 | F 21 | −0.0084 −0.0084 −0.0161 | 3.66 | 17.669 | 11 |
| 10 | Ti 65 | −0.0162 −0.0054 −0.0104 | 6.16 | 30.877 | 15 |

## The run that the report quotes

```
DAV:   9    -0.574101760163E+03   -0.26798E-04   -0.18256E-06   440   0.129E-02    0.134E-03
DAV:  10    -0.574101750075E+03    0.10088E-04   -0.11813E-06   392   0.101E-02    0.584E-04
DAV:  11    -0.574101757487E+03   -0.74117E-05   -0.85459E-07   392   0.812E-03    0.386E-04
DAV:  12    -0.574101761332E+03   -0.38450E-05   -0.61824E-07   392   0.735E-03    0.295E-04
DAV:  13    -0.574101757860E+03    0.34724E-05   -0.42349E-07   392   0.585E-03    0.369E-04
DAV:  14    -0.574101761849E+03   -0.39889E-05   -0.32909E-07   368   0.517E-03    0.748E-05
DAV:  15    -0.574101762399E+03   -0.55031E-06   -0.25103E-07   368   0.452E-03
   1 F= -.57410176E+03 E0= -.57410176E+03  d E =-.126716E-14
```

```
  FREE ENERGIE OF THE ION-ELECTRON SYSTEM (eV)
  ---------------------------------------------------
  free  energy   TOTEN  =      -574.10176240 eV

  energy  without entropy=     -574.10176240  energy(sigma->0) =     -574.10176240
 POSITION                                       TOTAL-FORCE (eV/Angst)
 -----------------------------------------------------------------------------------
      9.19747      9.19747      2.98741         0.019694      0.001142     -0.032745
      4.59874      9.19747      2.98741         0.000563      0.005429     -0.004443
      9.19747      4.59874      2.98741         0.006420      0.003583     -0.004521
      4.59874      4.59874      2.98741         0.003681      0.003809     -0.005146
     11.49684     11.49684      7.39686        -0.020931     -0.023448     -0.026725
      6.89810     11.49684      7.39686         0.002073     -0.001775     -0.002601
     11.49684      6.89810      7.39686        -0.018199      0.018717     -0.009459
      6.89810      6.89810      7.39686        -0.013666     -0.015957      0.013723
      2.29937      2.29937      1.42204        -0.016989     -0.019259     -0.011293
      6.89810      2.29937      1.42204         0.006090      0.001939      0.012627
      2.29937      6.89810      1.42204        -0.014484      0.022305      0.005823
      6.89810      6.89810      1.42204        -0.009819     -0.012307      0.029197
      9.19747      9.19747      5.83149        -0.005194     -0.005041      0.001569
      4.59874      9.19747      5.83149        -0.002406     -0.005270      0.002248
      9.19747      4.59874      5.83149        -0.008339     -0.003424      0.002157
      4.59874      4.59874      5.83149         0.011183     -0.007696     -0.026081
     10.17066      3.62555      4.40945        -0.006036      0.008806      0.003860
      5.57192      3.62555      4.40945        -0.010964      0.010005      0.002692
     10.17066      8.22429      4.40945        -0.002983      0.002139      0.007021
      5.57192      8.22429      4.40945        -0.007866      0.007137      0.000303
      3.19681      3.19681      5.78187         0.016459      0.019655      0.039966
      7.79554      3.19681      5.78187         0.005679      0.006450      0.016318
      3.19681      7.79554      5.78187         0.009178      0.003850      0.024330
      7.79554      7.79554      5.78187         0.005475      0.005624      0.012953
      1.32618      1.32618      0.00000        -0.110695     -0.093919     -0.019554
      5.92492      1.32618      0.00000         0.025269      0.010625     -0.006420
      1.32618      5.92492      0.00000         0.001187      0.002667     -0.006360
      5.92492      5.92492      0.00000         0.021130      0.020610     -0.001404
      3.27255      3.27255      0.00000         0.005468      0.005153     -0.000163
      7.87129      3.27255      0.00000        -0.014078     -0.012429     -0.005199
      3.27255      7.87129      0.00000         0.009406     -0.005192     -0.005172
      7.87129      7.87129      0.00000        -0.138206     -0.123604     -0.016626
      3.62555     10.17066      4.40945         0.008451     -0.005690      0.003943
      8.22429     10.17066      4.40945         0.003656     -0.004502      0.002766
      3.62555      5.57192      4.40945         0.011503     -0.012444      0.006979
      8.22429      5.57192      4.40945         0.006797     -0.007503      0.000224
     10.09491     12.89877      7.44649         0.026637     -0.013680     -0.020422
      5.49617     12.89877      7.44649        -0.008439     -0.022877     -0.048001
     10.09491      8.30003      7.44649         0.010680     -0.008258     -0.016092
      5.49617      8.30003      7.44649        -0.000447      0.002129     -0.016711
     10.59940     10.59940      3.03704         0.004298      0.007481      0.008903
      6.00067     10.59940      3.03704        -0.006590     -0.005673     -0.014639
     10.59940      6.00067      3.03704        -0.002968     -0.008418     -0.006678
      6.00067      6.00067      3.03704        -0.006730     -0.006677     -0.018052
      3.19681      3.19681      3.03704         0.008803      0.008922     -0.009017
      7.79554      3.19681      3.03704         0.004919      0.007782     -0.012642
      3.19681      7.79554      3.03704         0.009557      0.002142     -0.004570
      7.79554      7.79554      3.03704         0.000273      0.003384     -0.016012
     12.89877     10.09491      7.44649        -0.015034      0.020953     -0.018567
      8.30003     10.09491      7.44649        -0.005165      0.007462     -0.015138
     12.89877      5.49617      7.44649        -0.094378      0.064693     -0.129041
      8.30003      5.49617      7.44649         0.007367      0.001286     -0.015354
      3.70130      0.89744      1.37242         0.012273      0.000469      0.009599
      8.30003      0.89744      1.37242        -0.021172     -0.010686     -0.020807
      3.70130      5.49617      1.37242        -0.003396      0.005516      0.013620
      8.30003      5.49617      1.37242        -0.014210      0.015689      0.012672
      0.89744      3.70130      1.37242        -0.001290      0.007074      0.010951
      5.49617      3.70130      1.37242         0.008734     -0.006509      0.014568
      0.89744      8.30003      1.37242        -0.076305      0.043029     -0.090466
      5.49617      8.30003      1.37242         0.021346     -0.012900      0.014512
     10.59940     10.59940      5.78187        -0.005330     -0.005260      0.020478
      6.00067     10.59940      5.78187        -0.009399     -0.006522      0.017072
     10.59940      6.00067      5.78187        -0.004614     -0.012079      0.025029
      6.00067      6.00067      5.78187        -0.013957     -0.010730      0.013459
     13.77998      4.59333      8.80853         0.475989      0.168601      0.358413
      4.59874      0.00000      0.00000        -0.073549      0.010113      0.014162
      0.00000      4.59874      0.00000         0.034377     -0.025912      0.014253
      4.59874      4.59874      0.00000        -0.023055     -0.014747      0.003597
      2.29937      2.29937      4.40945        -0.020280     -0.022296     -0.044116
      6.89810      2.29937      4.40945         0.009029     -0.005105     -0.006953
      2.29937      6.89810      4.40945        -0.013000      0.017098     -0.034819
      6.89810      6.89810      4.40945         0.006519      0.004321      0.002023
 -----------------------------------------------------------------------------------
    total drift:                                0.001290      0.000284     -0.000827
```

## Frequencies at the wave vectors that the supercell holds, in THz

(0.500, 0.500, 0.000): 3.21 3.21 3.65 3.65 3.68 3.68 3.79 3.79 3.88 3.88 4.97 4.97 5.00 5.00 5.33 5.33 6.20 6.20 6.40 6.40 7.52 7.52 8.16 8.16 8.84 8.84 9.18 9.18 9.37 9.37 9.62 9.62 10.32 10.32 10.63 10.63 10.79 10.79 11.55 11.55 12.75 12.75 14.98 14.98 16.11 16.11 16.54 16.54 17.95 17.95 18.53 18.53 18.83 18.83

(0.000, 0.500, 0.500): 3.22 3.22 3.45 3.45 3.66 3.66 4.10 4.10 4.43 4.43 5.31 5.31 5.85 5.85 5.86 5.86 6.91 6.91 7.41 7.41 7.70 7.70 7.73 7.73 8.35 8.35 8.54 8.54 8.83 8.83 9.06 9.06 10.07 10.07 10.46 10.46 11.22 11.22 12.52 12.52 12.53 12.53 14.29 14.29 15.70 15.70 16.10 16.10 18.26 18.26 18.78 18.78 20.51 20.51

Further known sources of error: the PAW files or their frozen cores; the phonons' missing dipole–dipole term.
